# A search under pressure: KEr3Te3Br18Cl4

DFT here is VASP in r²SCAN+rVV10.

P1 at 5 GPa, as DFT relaxed it:
P1; a 8.445, b 8.446, c 11.486, α 81.9, β 71.9, γ 78.4
K 0.837 0.238 0.516
Er 0.205 0.235 0.134
Er 0.674 0.094 0.199
Er 0.857 0.595 0.118
Te 0.740 0.661 0.762
Te 0.345 0.619 0.458
Te 0.390 0.019 0.768
Br 0.929 0.287 0.031
Br 0.087 0.071 0.766
Br 0.840 0.683 0.527
Br 0.615 0.386 0.304
Br 0.954 0.029 0.293
Br 0.016 0.629 0.816
Br 0.277 0.951 0.022
Br 0.597 0.630 0.020
Br 0.523 0.070 0.532
Br 0.732 0.997 0.773
Br 0.207 0.558 0.027
Br 0.767 0.358 0.770
Br 0.181 0.393 0.551
Br 0.645 0.781 0.312
Br 0.263 0.675 0.268
Br 0.417 0.680 0.716
Br 0.359 0.313 0.800
Br 0.156 0.868 0.541
Cl 0.868 0.898 0.038
Cl 0.338 0.118 0.308
Cl 0.993 0.435 0.293
Cl 0.532 0.229 0.035
K has 7 Br/Cl at 2.94–3.57 Å; Er has 7 Br/Cl at 2.56–3.08 Å; Te has 3 or 6 Br at 2.45–2.96 Å.

VASP's OSZICAR for P1 at 5 GPa, and the stress from its OUTCAR, to which the script adds a correction for the finite basis (the Pulay stress):
       N       E                     dE             d eps       ncg     rms          rms(c)
DAV:   1    -0.478400290895E+03   -0.47840E+03   -0.54814E+00  4935   0.107E+01    0.532E+00
DAV:   2    -0.478326253158E+03    0.74038E-01   -0.41463E-01  3930   0.230E+00    0.525E+00
DAV:   3    -0.478319184074E+03    0.70691E-02   -0.13647E-01  5265   0.132E+00    0.288E+00
DAV:   4    -0.478320784664E+03   -0.16006E-02   -0.36663E-02  4005   0.491E-01    0.816E-01
DAV:   5    -0.478321227857E+03   -0.44319E-03   -0.89586E-03  5490   0.324E-01    0.250E-01
DAV:   6    -0.478321091927E+03    0.13593E-03   -0.87078E-04  3825   0.825E-02    0.183E-01
DAV:   7    -0.478320988501E+03    0.10343E-03   -0.11581E-03  4770   0.898E-02    0.563E-02
DAV:   8    -0.478320965805E+03    0.22696E-04   -0.20037E-04  4530   0.481E-02    0.538E-02
DAV:   9    -0.478320969722E+03   -0.39166E-05   -0.73015E-05  3900   0.211E-02
   1 F= -.47832097E+03 E0= -.47832097E+03  d E =-.312081E-15
  in kB      49.82916    49.77296    49.73777    -0.11020    -0.01737    -0.02424
  external pressure =       49.78 kB  Pullay stress =        0.00 kB

P2 at 5 GPa, as DFT relaxed it:
P1; a 8.433, b 8.503, c 11.440, α 70.4, β 82.1, γ 79.4
K 0.861 0.085 0.470
Er 0.754 0.821 0.867
Er 0.897 0.350 0.793
Er 0.402 0.178 0.878
Te 0.330 0.271 0.228
Te 0.408 0.642 0.541
Te 0.957 0.622 0.234
Br 0.710 0.091 0.970
Br 0.160 0.799 0.438
Br 0.978 0.060 0.719
Br 0.569 0.061 0.677
Br 0.364 0.999 0.166
Br 0.044 0.734 0.984
Br 0.878 0.700 0.674
Br 0.630 0.252 0.248
Br 0.258 0.161 0.462
Br 0.427 0.825 0.949
Br 0.593 0.855 0.433
Br 0.994 0.306 0.200
Br 0.926 0.931 0.231
Br 0.216 0.374 0.672
Br 0.860 0.462 0.472
Br 0.304 0.584 0.255
Br 0.669 0.675 0.178
Br 0.327 0.749 0.718
Cl 0.602 0.409 0.726
Cl 0.096 0.166 0.956
Cl 0.368 0.416 0.977
Cl 0.759 0.491 0.957
K has 10 Br at 3.07–3.51 Å; Er has 7 or 8 Br/Cl at 2.58–3.12 Å; Te has 4 or 6 Br/Cl at 2.45–2.92 Å.

VASP's OSZICAR for P2 at 5 GPa, and the stress from its OUTCAR, to which the script adds a correction for the finite basis (the Pulay stress):
       N       E                     dE             d eps       ncg     rms          rms(c)
DAV:   1    -0.478296777488E+03   -0.47830E+03   -0.48996E+00  4725   0.100E+01    0.586E+00
DAV:   2    -0.478242157014E+03    0.54620E-01   -0.42577E-01  4110   0.230E+00    0.602E+00
DAV:   3    -0.478240919949E+03    0.12371E-02   -0.76221E-02  4665   0.100E+00    0.426E+00
DAV:   4    -0.478238812586E+03    0.21074E-02   -0.18844E-02  4935   0.471E-01    0.143E+00
DAV:   5    -0.478238988177E+03   -0.17559E-03   -0.14672E-02  4665   0.314E-01    0.316E-01
DAV:   6    -0.478238968055E+03    0.20121E-04   -0.20570E-03  4110   0.132E-01    0.234E-01
DAV:   7    -0.478238796283E+03    0.17177E-03   -0.50617E-04  5250   0.836E-02    0.121E-01
DAV:   8    -0.478238762549E+03    0.33734E-04   -0.28540E-04  4980   0.448E-02    0.344E-02
DAV:   9    -0.478238761109E+03    0.14399E-05   -0.50774E-05  3750   0.216E-02
   1 F= -.47823876E+03 E0= -.47823876E+03  d E =-.783789E-25
  in kB      49.74875    49.66552    50.06810     0.00172     0.00157    -0.01512
  external pressure =       49.83 kB  Pullay stress =        0.00 kB

S1592 at 5 GPa, as DFT relaxed it:
P1; a 6.386, b 9.899, c 12.934, α 109.1, β 93.6, γ 96.5
K 0.017 0.176 0.274
Er 0.065 0.131 0.635
Er 0.577 0.927 0.756
Er 0.110 0.983 0.968
Te 0.455 0.948 0.398
Te 0.828 0.580 0.483
Te 0.009 0.417 0.966
Br 0.712 0.204 0.738
Br 0.264 0.876 0.580
Br 0.743 0.114 0.970
Br 0.391 0.792 0.890
Br 0.305 0.607 0.068
Br 0.148 0.514 0.369
Br 0.612 0.364 0.342
Br 0.789 0.557 0.887
Br 0.077 0.843 0.327
Br 0.348 0.222 0.511
Br 0.282 0.253 0.101
Br 0.912 0.867 0.093
Br 0.484 0.010 0.221
Br 0.588 0.703 0.305
Br 0.255 0.402 0.779
Br 0.505 0.607 0.616
Br 0.804 0.470 0.131
Br 0.988 0.483 0.618
Cl 0.906 0.814 0.787
Cl 0.254 0.101 0.823
Cl 0.775 0.898 0.575
Cl 0.833 0.137 0.463
K has 9 Br/Cl at 2.89–3.63 Å; Er has 6 to 8 Br/Cl at 2.56–3.06 Å; Te has 4 or 6 Br/Cl at 2.47–2.97 Å.

VASP's OSZICAR for S1592 at 5 GPa, and the stress from its OUTCAR, to which the script adds a correction for the finite basis (the Pulay stress):
       N       E                     dE             d eps       ncg     rms          rms(c)
DAV:   1    -0.477803903203E+03   -0.47780E+03   -0.53560E+00  6260   0.112E+01    0.423E+00
DAV:   2    -0.477751489337E+03    0.52414E-01   -0.44809E-01  7020   0.367E+00    0.579E+00
DAV:   3    -0.477763565813E+03   -0.12076E-01   -0.35504E-02  5950   0.740E-01    0.622E+00
DAV:   4    -0.477747645119E+03    0.15921E-01   -0.50236E-02  6680   0.997E-01    0.140E+00
DAV:   5    -0.477752219103E+03   -0.45740E-02   -0.44279E-02  6140   0.539E-01    0.164E+00
DAV:   6    -0.477749959548E+03    0.22596E-02   -0.32075E-03  7090   0.292E-01    0.126E+00
DAV:   7    -0.477748622930E+03    0.13366E-02   -0.40714E-03  5850   0.178E-01    0.582E-01
DAV:   8    -0.477748511656E+03    0.11127E-03   -0.26633E-03  7140   0.156E-01    0.133E-01
DAV:   9    -0.477748529102E+03   -0.17446E-04   -0.29885E-04  5120   0.587E-02    0.110E-01
DAV:  10    -0.477748521848E+03    0.72542E-05   -0.19127E-05  3460   0.271E-02
   1 F= -.47774852E+03 E0= -.47774852E+03  d E =-.354741E-14
  in kB      49.73652    49.63509    50.15054     0.18733     0.01448    -0.01272
  external pressure =       49.84 kB  Pullay stress =        0.00 kB

ErBrCl2 at 5 GPa, as DFT relaxed it:
Pm; a 7.052, b 3.968, c 7.181, α 90.0, β 118.1, γ 90.0
Er 1b 0.661 0.500 0.326
Er 1a 0.332 0.000 0.662
Br 1b 0.644 0.500 0.915
Br 1b 0.079 0.500 0.724
Cl 1b 0.292 0.500 0.385
Cl 1a 0.391 0.000 0.090
Cl 1a 0.919 0.000 0.307
Cl 1a 0.682 0.000 0.591
Er has 9 Br/Cl at 2.70–2.99 Å.

VASP's OSZICAR for ErBrCl2 at 5 GPa, and the stress from its OUTCAR, to which the script adds a correction for the finite basis (the Pulay stress):
       N       E                     dE             d eps       ncg     rms          rms(c)
DAV:   1    -0.135730337640E+03   -0.13573E+03   -0.21288E+00  5472   0.114E+01    0.207E+00
DAV:   2    -0.135732976936E+03   -0.26393E-02   -0.73161E-02  6072   0.277E+00    0.121E+00
DAV:   3    -0.135732654627E+03    0.32231E-03   -0.15921E-02  5952   0.732E-01    0.394E-01
DAV:   4    -0.135732991063E+03   -0.33644E-03   -0.16219E-03  5912   0.332E-01    0.105E-01
DAV:   5    -0.135732992547E+03   -0.14841E-05   -0.22040E-04  6632   0.104E-01    0.440E-02
DAV:   6    -0.135733002137E+03   -0.95898E-05   -0.50215E-05  4640   0.348E-02    0.135E-02
DAV:   7    -0.135733005165E+03   -0.30283E-05   -0.17684E-06  2848   0.151E-02    0.416E-03
DAV:   8    -0.135733005360E+03   -0.19520E-06   -0.88878E-07  2240   0.217E-02
   1 F= -.13573301E+03 E0= -.13573301E+03  d E =-.237682E-18
  in kB      50.23793    50.27878    50.28966     0.00000     0.00000    -0.01504
  external pressure =       50.27 kB  Pullay stress =        0.00 kB

ErBr3 at 5 GPa, as DFT relaxed it:
Cmcm; a 3.792, b 11.830, c 8.741, α 90.0, β 90.0, γ 90.0
Er 4c 0.000 0.244 0.250
Br 8f 0.500 0.359 0.435
Br 4c 0.000 0.424 0.750
Er has 8 Br at 2.75–3.01 Å.

VASP's OSZICAR for ErBr3 at 5 GPa, and the stress from its OUTCAR, to which the script adds a correction for the finite basis (the Pulay stress):
       N       E                     dE             d eps       ncg     rms          rms(c)
DAV:   1    -0.162182706072E+03   -0.16218E+03   -0.21650E+00  3600   0.112E+01    0.130E+00
DAV:   2    -0.162167008819E+03    0.15697E-01   -0.74395E-02  3936   0.239E+00    0.871E-01
DAV:   3    -0.162163656993E+03    0.33518E-02   -0.21611E-02  3768   0.695E-01    0.509E-01
DAV:   4    -0.162164065032E+03   -0.40804E-03   -0.14517E-03  4216   0.404E-01    0.785E-02
DAV:   5    -0.162164057417E+03    0.76154E-05   -0.28179E-04  3928   0.998E-02    0.244E-02
DAV:   6    -0.162164051397E+03    0.60201E-05   -0.15596E-05  3552   0.364E-02    0.115E-02
DAV:   7    -0.162164047147E+03    0.42503E-05   -0.86552E-06  2232   0.226E-02    0.319E-03
DAV:   8    -0.162164047386E+03   -0.23890E-06   -0.21887E-06  1472   0.209E-02
   1 F= -.16216405E+03 E0= -.16216405E+03  d E =-.347267E-25
  in kB      49.65039    49.66870    49.93386    -0.00000     0.00000     0.00000
  external pressure =       49.75 kB  Pullay stress =        0.00 kB

K2ErCl5 at 5 GPa, as DFT relaxed it:
Pnma; a 11.638, b 8.286, c 7.408, α 90.0, β 90.0, γ 90.0
K 8d 0.170 0.010 0.427
Er 4c 0.491 0.750 0.419
Cl 4c 0.210 0.750 0.155
Cl 4c 0.309 0.750 0.618
Cl 4c 0.495 0.750 0.064
Cl 8d 0.429 0.453 0.322
K has 9 Cl at 2.95–3.38 Å; Er has 7 Cl at 2.59–2.71 Å.

VASP's OSZICAR for K2ErCl5 at 5 GPa, and the stress from its OUTCAR, to which the script adds a correction for the finite basis (the Pulay stress):
       N       E                     dE             d eps       ncg     rms          rms(c)
DAV:   1    -0.394868105305E+03   -0.39487E+03   -0.63335E+00  4200   0.111E+01    0.401E+00
DAV:   2    -0.394884407832E+03   -0.16303E-01   -0.30991E-01  5250   0.364E+00    0.274E+00
DAV:   3    -0.394886728110E+03   -0.23203E-02   -0.35430E-02  4875   0.830E-01    0.635E-01
DAV:   4    -0.394887251661E+03   -0.52355E-03   -0.68666E-03  4830   0.350E-01    0.281E-01
DAV:   5    -0.394887061300E+03    0.19036E-03   -0.78147E-04  5115   0.127E-01    0.141E-01
DAV:   6    -0.394887092190E+03   -0.30890E-04   -0.33721E-04  4185   0.553E-02    0.451E-02
DAV:   7    -0.394887078349E+03    0.13841E-04   -0.15126E-05  2520   0.291E-02    0.176E-02
DAV:   8    -0.394887077401E+03    0.94768E-06   -0.81028E-06  2400   0.296E-02
   1 F= -.39488708E+03 E0= -.39488708E+03  d E =-.796006E-28
  in kB      49.47315    50.36871    49.85411     0.00000     0.00000     0.00000
  external pressure =       49.90 kB  Pullay stress =        0.00 kB

TeBr4 at 5 GPa, as DFT relaxed it:
P21/c; a 8.432, b 6.862, c 11.857, α 90.0, β 128.0, γ 90.0
Te 4e 0.369 0.071 0.798
Br 4e 0.520 0.281 0.056
Br 4e 0.216 0.635 0.075
Br 4e 0.068 0.463 0.288
Br 4e 0.226 0.105 0.152
Te has 5 Br at 2.49–2.88 Å.

VASP's OSZICAR for TeBr4 at 5 GPa, and the stress from its OUTCAR, to which the script adds a correction for the finite basis (the Pulay stress):
       N       E                     dE             d eps       ncg     rms          rms(c)
DAV:   1    -0.316655859685E+03   -0.31666E+03   -0.39536E+00  2916   0.804E+00    0.325E+00
DAV:   2    -0.316173633198E+03    0.48223E+00   -0.10717E+00  2970   0.361E+00    0.880E+00
DAV:   3    -0.316197757173E+03   -0.24124E-01   -0.11535E-01  3234   0.921E-01    0.674E+00
DAV:   4    -0.316188588151E+03    0.91690E-02   -0.12289E-02  3306   0.377E-01    0.548E+00
DAV:   5    -0.316185815040E+03    0.27731E-02   -0.13530E-02  3172   0.329E-01    0.351E+00
DAV:   6    -0.316184772943E+03    0.10421E-02   -0.22146E-03  3140   0.154E-01    0.268E+00
DAV:   7    -0.316184330476E+03    0.44247E-03   -0.69197E-04  3064   0.748E-02    0.221E+00
DAV:   8    -0.316184196167E+03    0.13431E-03   -0.23851E-04  3192   0.418E-02    0.173E+00
DAV:   9    -0.316184091162E+03    0.10500E-03   -0.69960E-05  3032   0.278E-02    0.138E+00
DAV:  10    -0.316183965223E+03    0.12594E-03   -0.14085E-04  3112   0.403E-02    0.853E-01
DAV:  11    -0.316183945838E+03    0.19385E-04   -0.10487E-04  3176   0.253E-02    0.591E-01
DAV:  12    -0.316183936861E+03    0.89767E-05   -0.91852E-06  2080   0.122E-02    0.412E-01
DAV:  13    -0.316183926254E+03    0.10607E-04   -0.27399E-05  2824   0.164E-02    0.224E-01
DAV:  14    -0.316183926880E+03   -0.62590E-06   -0.27644E-05  3056   0.158E-02
   1 F= -.31618393E+03 E0= -.31618393E+03  d E =-.357506E-11
  in kB      49.40524    49.92845    50.06607     0.00000     0.00000     0.03792
  external pressure =       49.80 kB  Pullay stress =        0.00 kB
